# Phonons of Cu3As2O8 in DFT: TaVCu18As3PO24

Calculated with VASP (r²SCAN+rVV10) and phonopy.

## The displacements

| Run | Atom | Displacement (Å) | Energy above the undisplaced cell (meV) | Restoring force over displacement (eV/Å²) | Electronic steps |
| --- | --- | --- | --- | --- | --- |
| 1 | O 1 | −0.0168 0.0000 0.0109 | 4.15 | 19.771 | 21 |
| 2 | O 1 | 0.0034 0.0000 0.0197 | 2.27 | 10.249 | 25 |
| 3 | O 1 | 0.0000 0.0200 0.0000 | 5.64 | 27.801 | 25 |
| 4 | O 4 | −0.0168 0.0000 0.0109 | 1.77 | 8.039 | 25 |
| 5 | O 4 | 0.0034 0.0000 0.0197 | 4.34 | 20.947 | 21 |
| 6 | O 4 | 0.0000 0.0200 0.0000 | 3.85 | 16.569 | 25 |
| 7 | O 10 | −0.0168 0.0000 0.0109 | 4.93 | 23.263 | 25 |
| 8 | O 10 | 0.0034 0.0000 0.0197 | 4.62 | 21.529 | 21 |
| 9 | O 10 | 0.0000 0.0200 0.0000 | 1.76 | 7.007 | 21 |
| 10 | O 13 | −0.0168 0.0000 0.0109 | 3.70 | 17.106 | 25 |
| 11 | O 13 | 0.0034 0.0000 0.0197 | 2.72 | 12.046 | 21 |
| 12 | O 13 | 0.0000 0.0200 0.0000 | 2.62 | 12.110 | 25 |
| 13 | Cu 49 | −0.0168 0.0000 0.0109 | 1.52 | 5.818 | 25 |
| 14 | Cu 49 | 0.0034 0.0000 0.0197 | 2.83 | 13.108 | 21 |
| 15 | Cu 49 | 0.0000 0.0200 0.0000 | 3.15 | 14.647 | 25 |
| 16 | Cu 55 | −0.0168 0.0000 0.0109 | 4.71 | 22.838 | 21 |
| 17 | Cu 55 | 0.0034 0.0000 0.0197 | 3.03 | 14.368 | 25 |
| 18 | Cu 55 | 0.0000 0.0200 0.0000 | 1.71 | 7.433 | 25 |
| 19 | As 67 | −0.0168 0.0000 0.0109 | 9.80 | 49.242 | 25 |
| 20 | As 67 | 0.0034 0.0000 0.0197 | 8.64 | 42.833 | 25 |
| 21 | As 67 | 0.0000 0.0200 0.0000 | 7.97 | 38.630 | 21 |
| 22 | O 1 | 0.0168 0.0000 −0.0109 | 3.92 | 18.709 | 25 |
| 23 | O 1 | −0.0034 0.0000 −0.0197 | 2.21 | 10.254 | 22 |
| 24 | O 1 | 0.0000 −0.0200 0.0000 | 5.68 | 26.917 | 25 |
| 25 | O 4 | 0.0168 0.0000 −0.0109 | 1.82 | 7.951 | 25 |
| 26 | O 4 | −0.0034 0.0000 −0.0197 | 4.36 | 20.685 | 21 |
| 27 | O 4 | 0.0000 −0.0200 0.0000 | 3.09 | 16.175 | 25 |
| 28 | O 10 | 0.0168 0.0000 −0.0109 | 5.10 | 25.010 | 25 |
| 29 | O 10 | −0.0034 0.0000 −0.0197 | 4.55 | 22.390 | 25 |
| 30 | O 10 | 0.0000 −0.0200 0.0000 | 1.40 | 6.890 | 25 |
| 31 | O 13 | 0.0168 0.0000 −0.0109 | 3.35 | 16.184 | 25 |
| 32 | O 13 | −0.0034 0.0000 −0.0197 | 2.32 | 11.236 | 25 |
| 33 | O 13 | 0.0000 −0.0200 0.0000 | 2.57 | 12.024 | 21 |
| 34 | Cu 49 | 0.0168 0.0000 −0.0109 | 1.18 | 5.782 | 21 |
| 35 | Cu 49 | −0.0034 0.0000 −0.0197 | 2.91 | 13.707 | 25 |
| 36 | Cu 49 | 0.0000 −0.0200 0.0000 | 3.31 | 15.391 | 25 |
| 37 | As 67 | 0.0168 0.0000 −0.0109 | 10.21 | 48.412 | 25 |
| 38 | As 67 | −0.0034 0.0000 −0.0197 | 9.03 | 43.513 | 21 |
| 39 | As 67 | 0.0000 −0.0200 0.0000 | 8.06 | 39.592 | 25 |
| 40 | Cu 55 | 0.0168 0.0000 −0.0109 | 4.81 | 22.803 | 25 |
| 41 | Cu 55 | −0.0034 0.0000 −0.0197 | 3.12 | 14.238 | 25 |
| 42 | Cu 55 | 0.0000 −0.0200 0.0000 | 1.70 | 7.423 | 25 |

## The run that the report quotes

```
DAV:  15    -0.724603737218E+03   -0.71862E-02   -0.26728E-02 22424   0.627E-01    0.158E+00
DAV:  16    -0.724604031476E+03   -0.29426E-03   -0.66861E-03 17136   0.485E-01    0.838E-01
DAV:  17    -0.724604026560E+03    0.49153E-05   -0.30204E-03 18120   0.355E-01    0.281E-01
DAV:  18    -0.724604168276E+03   -0.14172E-03   -0.21682E-03 18640   0.151E-01    0.875E-02
DAV:  19    -0.724604186045E+03   -0.17770E-04   -0.23637E-04 16656   0.791E-02    0.484E-02
DAV:  20    -0.724604191174E+03   -0.51285E-05   -0.42562E-05 14896   0.343E-02    0.486E-02
DAV:  21    -0.724604190946E+03    0.22780E-06   -0.98956E-06 11512   0.180E-02
   1 F= -.72460419E+03 E0= -.72460419E+03  d E =-.104416E-10  mag=    17.9998
```

```
  FREE ENERGIE OF THE ION-ELECTRON SYSTEM (eV)
  ---------------------------------------------------
  free  energy   TOTEN  =      -724.60419095 eV

  energy  without entropy=     -724.60419095  energy(sigma->0) =     -724.60419095
 POSITION                                       TOTAL-FORCE (eV/Angst)
 -----------------------------------------------------------------------------------
     -4.79849      5.64922      8.42423        -0.000803      0.000980     -0.001102
      0.57602      5.64922      8.43538         0.000729      0.000580      0.002528
     -2.92681      5.64922      3.71037         0.001973     -0.007159      0.000605
     -3.19718      2.15776      7.87893        -0.004709     -0.011485      0.006590
     -5.06887      2.15776     12.59279        -0.001751     -0.015600      0.008873
     -1.32550      2.15776      3.16506        -0.193786      0.118492     -0.236560
     -2.26134      3.61377      5.52199        -0.009431      0.023715     -0.007411
     -4.13302      3.61377     10.23586         0.002252      0.018694      0.003900
     -0.38966      3.61377      0.80813        -0.007256      0.010469      0.007302
     -0.13661      4.81570      3.29262        -0.006396     -0.014049     -0.004962
     -2.00829      4.81570      8.00648        -0.003331     -0.007087     -0.000486
     -3.87998      4.81570     12.72034         0.001759     -0.007655     -0.000586
     -5.10687      3.61925      6.62320        -0.000799     -0.000419     -0.012964
      0.26765      3.61925      6.63435         0.006120      0.007596     -0.001514
     -1.60403      3.61925     11.34821         0.016399     -0.004367     -0.001257
     -3.86265      0.12231      6.06730        -0.010000     -0.002110      0.002580
     -5.73434      0.12231     10.78116         0.017400     -0.018695     -0.000763
     -1.99097      0.12231      1.35344         0.004446      0.010752      0.010033
     -1.48203      7.92929      3.90573         0.005035     -0.014678     -0.000562
     -3.35371      7.92929      8.61959         0.003602     -0.016111     -0.002041
     -5.22539      7.92929     13.33345         0.004329     -0.016258     -0.000574
     -3.60675      6.72736      6.13510         0.000746      0.007980      0.000138
     -5.47844      6.72736     10.84896         0.001212      0.008155      0.000942
     -1.73507      6.72736      1.42124         0.000899      0.007509      0.003376
     -6.19107      5.89384      5.70620        -0.001548     -0.000428     -0.000634
     -0.81655      5.89384      5.71735        -0.000782      0.004384     -0.002442
     -2.68824      5.89384     10.43121         0.001947     -0.002249      0.001014
     -6.04271      2.15228      8.98013        -0.090926     -0.040579     -0.077105
     -0.66819      2.15228      8.99128         0.008838      0.005717      0.000651
     -4.17103      2.15228      4.26627         0.001884      0.001788     -0.009670
     -4.54260     10.58723      8.49203        -0.003050     -0.008829     -0.006756
      0.83192     10.58723      8.50318         0.000650     -0.012933      0.017562
     -2.67091     10.58723      3.77817         0.001696     -0.007666     -0.006553
     -6.44697      0.95583      5.63840        -0.006917      0.007910      0.009491
     -1.07245      0.95583      5.64955         0.127419      0.079456     -0.317027
     -2.94414      0.95583     10.36341         0.002157      0.008304      0.003944
     -5.88270      7.92381      7.50723        -0.006133      0.002328      0.007117
     -0.50818      7.92381      7.51838        -0.003586      0.001141      0.008255
     -4.01102      7.92381      2.79337        -0.002210     -0.000327      0.010147
     -0.54618      9.38530      1.54880         0.003804      0.017184      0.005927
     -2.41787      9.38530      6.26266         0.001478      0.012318     -0.003073
     -4.28955      9.38530     10.97652         0.007823      0.008131     -0.001148
     -4.94686      9.39078      5.15030        -0.003810     -0.001622      0.007502
      0.42766      9.39078      5.16145        -0.007699     -0.005094     -0.002687
     -1.44402      9.39078      9.87531        -0.002751     -0.000665      0.012164
      0.11929     11.42075      3.36042         0.031812     -0.135337     -0.126346
     -1.75240     11.42075      8.07428        -0.005573      0.001056      0.008465
     -3.62408     11.42075     12.78814         0.000272      0.000984      0.004193
     -3.11237      1.89308      5.87468         0.045432     -0.013200     -0.004725
     -4.98406      1.89308     10.58854        -0.026784     -0.018334     -0.023774
     -1.24069      1.89308      1.16082        -0.004466      0.002617     -0.058465
     -4.04821      3.87845      8.23161         0.005792     -0.007176     -0.004570
      1.32630      3.87845      8.24276         0.003324     -0.002349     -0.010378
     -2.17653      3.87845      3.51775        -0.015398      0.033527      0.003134
     -4.55894      5.77153      4.70829        -0.002556     -0.000581      0.006377
      0.81558      5.77153      4.71944         0.000815     -0.000953      0.003975
     -1.05611      5.77153      9.43330         0.000890      0.000082     -0.008117
     -6.94135      7.66461      5.89882        -0.006530      0.001307      0.001431
     -1.56683      7.66461      5.90997        -0.006322      0.002036      0.009360
     -3.43852      7.66461     10.62383        -0.011256      0.002644      0.006805
     -5.49478      0.00000      7.06522         0.030609     -0.006451     -0.019710
     -0.12026      0.00000      7.07637        -0.007727      0.029222     -0.054960
     -3.62310      0.00000      2.35136        -0.009582     -0.003241     -0.002812
     -0.63099      9.64998      3.55304        -0.017756     -0.021378      0.009083
     -2.50268      9.64998      8.26690        -0.006675      0.003247      0.000707
     -4.37436      9.64998     12.98076        -0.009129      0.000240      0.005308
     -0.26119      1.33127      4.19063         0.130618     -0.043566      0.868037
     -2.12947      1.33127      8.92420        -0.019060     -0.012402     -0.003703
     -5.63230      1.33127      4.19919         0.000126      0.005258     -0.011474
     -4.42142      7.10280      7.57432         0.004108      0.000437     -0.002910
      0.95310      7.10280      7.58547         0.011961     -0.004199     -0.012178
     -2.54974      7.10280      2.86046         0.011503      0.004370     -0.016866
     -6.56814      4.44026      6.55612        -0.000918      0.013368      0.009501
     -1.19363      4.44026      6.56727         0.008130     -0.016225      0.003326
     -3.06531      4.44026     11.28113        -0.025025      0.003767      0.004976
     -3.48558     10.21179      5.21739         0.021875      0.010072     -0.002684
     -5.35726     10.21179      9.93125         0.004479      0.031359      0.013533
      0.01725     10.21179      9.94240         0.006087     -0.007716     -0.027299
 -----------------------------------------------------------------------------------
    total drift:                                0.003895     -0.000628      0.008898
```

## Frequencies at the wave vectors that the supercell holds, in THz

(0.333, 0.333, 0.000): 1.77 2.09 2.40 2.42 2.85 3.15 3.41 3.58 3.62 3.70 4.08 4.11 4.19 4.20 4.38 4.39 4.72 4.76 4.96 5.03 5.20 5.43 5.86 6.12 6.12 6.56 6.96 7.24 7.27 7.59 7.69 7.71 7.81 8.07 8.38 8.41 8.48 8.55 8.85 8.91 9.30 9.48 9.91 10.20 10.34 10.47 13.08 13.15 13.46 13.55 13.74 14.01 14.05 14.56 15.17 15.26 15.46 15.64 17.14 17.25 17.75 17.77 22.16 22.39 22.53 22.62 22.78 23.03 23.20 23.39 23.46 23.60 23.67 24.14 24.53 24.66 25.13 25.20

Further known sources of error: the phonons' missing dipole–dipole term.
